# Carrier masses: Pd2SCl6, polymorph S4

The nominal charges in Pd2SCl6 are Pd +4, S -2 and Cl -1.

Band edges (VASP, r²SCAN without spin–orbit coupling; interpolated by BoltzTraP2)
| State | Share that it stands for at 300 K | k-points | Valence top (eV) | Conduction bottom (eV) | Gap (eV) | Fit's miss at held-out points (meV) |
| --- | --- | --- | --- | --- | --- | --- |
| S4 | 1.00 | 361 | 1.831 | 3.077 | 1.246 | 0.8 |

Effective masses at 300 K and a net doping of 10¹⁷ per cm³, in mₑ (BoltzTraP2; the conductivity mass is the harmonic mean of three perpendicular axes; k and [u v w], a lattice direction within 8°, refer to the cell that was run, which may be oblique and unlike the conventional one, and directions in round brackets are Cartesian in its frame; ± is the largest change with a tenth of the k-points left out)
| State | Carriers | Edge's character in the run that relaxed the cell | Edge at k | Valleys there, with spin | Band's width (eV) | Conductivity mass | Lightest | Heaviest | Density-of-states mass |
| --- | --- | --- | --- | --- | --- | --- | --- | --- | --- |
| S4 | holes | Pd d 77%, Cl p 20% | (0, 0, 0.5) | 2 | 0.16 | 12.2 ± 0.1 | 8.4 along (0.86, 0.48, −0.16) | over 30 along [1 2 2] | 9.5 |
| S4 | electrons | Pd d 68%, Cl p 26% | (0.438, 0, 0), in a valley that is flat to 2 meV as far as (0.5, 0, 0) | 2 | 0.35 | 2.90 ± 0.09 | 1.0 along [1 0 0] | over 30 along [0 2 −1] | 8.3 |

The undoped crystal, with the gap for atoms at rest widened by 1.98 eV, as the dielectric-dependent hybrid of r²SCAN widens it
| State | T (K) | Gap (eV) | N_c (per cm³) | N_v (per cm³) | Carriers of each kind (per cm³) |
| --- | --- | --- | --- | --- | --- |
| S4 | 300 | 3.22 | 6.0×10²⁰ | 7.3×10²⁰ | 5.6×10⁻⁷ |
| S4 | 600 | 3.22 | 1.2×10²¹ | 1.6×10²¹ | 4.1×10⁷ |
| S4 | 900 | 3.22 | 1.8×10²¹ | 2.3×10²¹ | 1.9×10¹² |

No mobility from the Boltzmann equation
For holes: The holes' conductivity mass is over 3 electron masses, so they would go only about an atomic spacing between collisions, and band transport doesn't describe them.
For electrons: It would need the static permittivity and the elastic constants of this cell from DFT.

Wall time and hardware
VASP, r²SCAN, the density and the bands at 361 k-points, with their fit; 18 atoms; 1990 s on 16 CPUs (AMD EPYC)
BoltzTraP2, four fits of the bands with their transport sums; 18 atoms; 17 s on 4 CPUs (AMD EPYC)
BoltzTraP2, one fit with the sums for the Hall factor; 18 atoms; 11 s on 16 CPUs (AMD EPYC)
